# Excerpts of the DFT runs: SrCuHg3Au2I12

Calculated with VASP (r²SCAN+rVV10).

The nominal charges in SrCuHg3Au2I12 are Sr +2, Cu +2, Hg +2, Au +1 and I -1.

VASP, the last line of OSZICAR for every state that had DFT:
polymorph S1, state S1, 38 atoms: 1 F= -.11522117E+04 E0= -.11522117E+04  d E =-.163402E-22
    E0 / atoms = -1152.21170 / 38 = -30.32136 eV
polymorph S455, state S455, 19 atoms: 1 F= -.57610642E+03 E0= -.57609299E+03  d E =-.268558E-01
    E0 / atoms = -576.09299 / 19 = -30.32068 eV
polymorph S514, state S514, 19 atoms: 1 F= -.57609225E+03 E0= -.57607795E+03  d E =-.285985E-01
    E0 / atoms = -576.07795 / 19 = -30.31989 eV
polymorph S2, state S2, 38 atoms: 1 F= -.11521132E+04 E0= -.11521132E+04  d E =-.391502E-22
    E0 / atoms = -1152.11320 / 38 = -30.31877 eV
polymorph S10, state S10, 38 atoms: 1 F= -.11521048E+04 E0= -.11521048E+04  d E =-.260514E-23
    E0 / atoms = -1152.10480 / 38 = -30.31855 eV
polymorph S5, state S5, 38 atoms: 1 F= -.11520952E+04 E0= -.11520952E+04  d E =-.822623E-22
    E0 / atoms = -1152.09520 / 38 = -30.31829 eV
polymorph S34, state S34, 38 atoms: 1 F= -.11520865E+04 E0= -.11520865E+04  d E =-.464917E-19
    E0 / atoms = -1152.08650 / 38 = -30.31807 eV
polymorph F1-1, state F1-1, 38 atoms: 1 F= -.11520829E+04 E0= -.11520829E+04  d E =-.121688E-29
    E0 / atoms = -1152.08290 / 38 = -30.31797 eV
polymorph F1, state F1-2, 38 atoms: 1 F= -.11520758E+04 E0= -.11520758E+04  d E =-.855789E-18
    E0 / atoms = -1152.07580 / 38 = -30.31778 eV
polymorph S4, state S4, 38 atoms: 1 F= -.11520752E+04 E0= -.11520752E+04  d E =-.150163E-14
    E0 / atoms = -1152.07520 / 38 = -30.31777 eV
polymorph S12, state S7, 38 atoms: 1 F= -.11520746E+04 E0= -.11520746E+04  d E =-.467241E-26
    E0 / atoms = -1152.07460 / 38 = -30.31775 eV
polymorph S12, state S12, 38 atoms: 1 F= -.11520727E+04 E0= -.11520727E+04  d E =-.484265E-29
    E0 / atoms = -1152.07270 / 38 = -30.31770 eV
polymorph S52, state S52, 38 atoms: 1 F= -.11520539E+04 E0= -.11520539E+04  d E =-.224340E-21
    E0 / atoms = -1152.05390 / 38 = -30.31721 eV
polymorph S35, state S30, 38 atoms: 1 F= -.11520484E+04 E0= -.11520484E+04  d E =-.121532E-23
    E0 / atoms = -1152.04840 / 38 = -30.31706 eV
polymorph S11, state S11, 38 atoms: 1 F= -.11520418E+04 E0= -.11520418E+04  d E =-.125345E-10
    E0 / atoms = -1152.04180 / 38 = -30.31689 eV
polymorph S72, state S72, 38 atoms: 1 F= -.11520408E+04 E0= -.11520408E+04  d E =-.299303E-13
    E0 / atoms = -1152.04080 / 38 = -30.31686 eV
polymorph S9, state S9, 38 atoms: 1 F= -.11520386E+04 E0= -.11520386E+04  d E =-.116679E-14
    E0 / atoms = -1152.03860 / 38 = -30.31681 eV
polymorph S46, state S46, 38 atoms: 1 F= -.11520304E+04 E0= -.11520304E+04  d E =-.452039E-27
    E0 / atoms = -1152.03040 / 38 = -30.31659 eV
polymorph S65, state S65, 38 atoms: 1 F= -.11520289E+04 E0= -.11520289E+04  d E =-.394496E-11
    E0 / atoms = -1152.02890 / 38 = -30.31655 eV
polymorph S349, state S349, 38 atoms: 1 F= -.11520280E+04 E0= -.11520276E+04  d E =-.879580E-03  mag=    -0.0031
    E0 / atoms = -1152.02760 / 38 = -30.31652 eV
polymorph S44, state S44, 38 atoms: 1 F= -.11520269E+04 E0= -.11520269E+04  d E =-.745550E-34
    E0 / atoms = -1152.02690 / 38 = -30.31650 eV
polymorph S95, state S95, 38 atoms: 1 F= -.11519814E+04 E0= -.11519814E+04  d E =-.669641E-11
    E0 / atoms = -1151.98140 / 38 = -30.31530 eV
polymorph S59, state S59, 38 atoms: 1 F= -.11519708E+04 E0= -.11519708E+04  d E =-.494492E-23
    E0 / atoms = -1151.97080 / 38 = -30.31502 eV
polymorph S133, state S133, 38 atoms: 1 F= -.11519428E+04 E0= -.11519428E+04  d E =-.132133E-09
    E0 / atoms = -1151.94280 / 38 = -30.31428 eV
polymorph S223, state S223, 38 atoms: 1 F= -.11519268E+04 E0= -.11519258E+04  d E =-.214498E-02
    E0 / atoms = -1151.92580 / 38 = -30.31384 eV
polymorph S708, state S708, 38 atoms: 1 F= -.11518914E+04 E0= -.11518914E+04  d E =-.256346E-08
    E0 / atoms = -1151.89140 / 38 = -30.31293 eV
polymorph S98, state S98, 38 atoms: 1 F= -.11518632E+04 E0= -.11518632E+04  d E =-.787576E-17
    E0 / atoms = -1151.86320 / 38 = -30.31219 eV
polymorph F1, state F1-148, 38 atoms: 1 F= -.11517406E+04 E0= -.11517214E+04  d E =-.384558E-01  mag=     0.0359
    E0 / atoms = -1151.72140 / 38 = -30.30846 eV
polymorph F1, state F1-63, 38 atoms: 1 F= -.11517214E+04 E0= -.11517142E+04  d E =-.143950E-01
    E0 / atoms = -1151.71420 / 38 = -30.30827 eV
polymorph S1503, state S1503, 38 atoms: 1 F= -.11514961E+04 E0= -.11514961E+04  d E =-.711424E-13
    E0 / atoms = -1151.49610 / 38 = -30.30253 eV
polymorph F1, state F1-SQS, 38 atoms: 1 F= -.11510221E+04 E0= -.11509925E+04  d E =-.591907E-01  mag=    -0.5466
    E0 / atoms = -1150.99250 / 38 = -30.28928 eV
The same for the competing phases that are in no reaction up to 1200 K:
I2Sr (a lone molecule), 3 atoms: 1 F= -.70968323E+02 E0= -.70968323E+02  d E =-.742792E-36
    E0 / atoms = -70.96832 / 3 = -23.65611 eV
CuI (a lone molecule), 2 atoms: 1 F= -.32544337E+02 E0= -.32544337E+02  d E =-.354473E-15
    E0 / atoms = -32.54434 / 2 = -16.27217 eV
Hg (a lone atom), 1 atom: 1 F= -.47968232E+02 E0= -.47968232E+02  d E =-.125702E-23
    E0 / atoms = -47.96823 / 1 = -47.96823 eV

VASP's OSZICAR for state S514:
       N       E                     dE             d eps       ncg     rms          rms(c)
DAV:   1    -0.579710225758E+03   -0.57971E+03   -0.11849E+01 16264   0.397E+01    0.283E+01
DAV:   2    -0.612139687375E+03   -0.32429E+02   -0.65928E+02 17384   0.932E+01    0.143E+02
DAV:   3    -0.605691462157E+03    0.64482E+01   -0.33799E+01 17672   0.168E+01    0.838E+01
DAV:   4    -0.584736405192E+03    0.20955E+02   -0.26077E+01 15384   0.181E+01    0.260E+01
DAV:   5    -0.577598158260E+03    0.71382E+01   -0.18859E+01 18560   0.182E+01    0.871E+00
DAV:   6    -0.576354339199E+03    0.12438E+01   -0.43008E+00 19208   0.139E+01    0.616E+00
DAV:   7    -0.576123518947E+03    0.23082E+00   -0.14589E+00 20416   0.951E+00    0.497E+00
DAV:   8    -0.576109327284E+03    0.14192E-01   -0.33304E-01 18944   0.382E+00    0.406E+00
DAV:   9    -0.576111732914E+03   -0.24056E-02   -0.12787E-01 18224   0.211E+00    0.247E+00
DAV:  10    -0.576106252584E+03    0.54803E-02   -0.10387E-01 16848   0.301E+00    0.227E+00
DAV:  11    -0.576098435322E+03    0.78173E-02   -0.58923E-02 17448   0.182E+00    0.167E+00
DAV:  12    -0.576096707620E+03    0.17277E-02   -0.67936E-03 19304   0.567E-01    0.151E+00
DAV:  13    -0.576095271871E+03    0.14357E-02   -0.26025E-03 18992   0.276E-01    0.134E+00
DAV:  14    -0.576095267026E+03    0.48451E-05   -0.10667E-02 18112   0.854E-01    0.112E+00
DAV:  15    -0.576093637243E+03    0.16298E-02   -0.28881E-03 18592   0.340E-01    0.871E-01
DAV:  16    -0.576093157888E+03    0.47935E-03   -0.95366E-04 18248   0.228E-01    0.760E-01
DAV:  17    -0.576093049410E+03    0.10848E-03   -0.24218E-04 17040   0.600E-02    0.710E-01
DAV:  18    -0.576092967846E+03    0.81564E-04   -0.60452E-05 11696   0.523E-02    0.668E-01
DAV:  19    -0.576092559324E+03    0.40852E-03   -0.77806E-04 18504   0.196E-01    0.422E-01
DAV:  20    -0.576092418870E+03    0.14045E-03   -0.21997E-04 16488   0.870E-02    0.329E-01
DAV:  21    -0.576092420125E+03   -0.12546E-05   -0.64491E-05 14552   0.267E-02    0.331E-01
DAV:  22    -0.576092413923E+03    0.62020E-05   -0.21016E-06  8200   0.116E-02    0.322E-01
DAV:  23    -0.576092364318E+03    0.49604E-04   -0.12109E-05  9984   0.290E-02    0.269E-01
DAV:  24    -0.576092249007E+03    0.11531E-03   -0.10002E-04 16576   0.923E-02    0.123E-01
DAV:  25    -0.576092239448E+03    0.95596E-05   -0.10841E-04 15048   0.460E-02    0.754E-02
DAV:  26    -0.576092241634E+03   -0.21857E-05   -0.30893E-05 12920   0.233E-02
   1 F= -.57609224E+03 E0= -.57607794E+03  d E =-.285953E-01

VASP's OUTCAR for state S514, positions and forces, with the atoms in the order Cu Sr I I I I I I I I I I I I Au Au Hg Hg Hg:
 POSITION                                       TOTAL-FORCE (eV/Angst)
 -----------------------------------------------------------------------------------
      2.89703      8.36253     17.12691         0.004907      0.011991     -0.001391
      4.68030      4.31040      0.06816         0.000890      0.000519     -0.009790
      5.71996      8.42715      9.08589         0.004376     -0.004263     -0.003133
      1.73759      2.28361     11.97489        -0.005798     -0.002526     -0.016857
      2.92259     10.22489     18.90636         0.000290     -0.001173      0.002912
      1.54627      2.68600      5.84942         0.000800      0.009146      0.001894
      0.30817      1.19748      1.79636         0.002304      0.004377      0.004618
      2.86921      6.16349     18.52869        -0.000100     -0.000291      0.002271
      4.70406      6.86050      5.23477        -0.001670     -0.003602      0.001469
      0.69849      4.28580     15.50472         0.005818     -0.004582      0.010818
      3.91758      4.48041      8.74409         0.000068     -0.004137     -0.007620
      2.98884      6.25984     12.46749         0.001619      0.000397     -0.004743
      2.50869      4.95210      2.40801         0.000579     -0.005937      0.002904
      5.14041      8.09593     15.53689        -0.009638      0.006188      0.001555
      3.69201      3.24645     13.45123         0.005529      0.008618      0.014801
      3.75971     10.32229     15.61547        -0.000940     -0.002645     -0.006297
      2.93291      7.71744      7.03196         0.000293     -0.000767      0.005709
      3.08092      2.17656      3.72723        -0.005703     -0.004413     -0.006234
      1.34935      5.47512     10.47757        -0.003624     -0.006901      0.007116
 -----------------------------------------------------------------------------------
    total drift:                                0.000749     -0.000874     -0.007130
